# Phonons of S4 in DFT: Ca2Hf3Se8S24

Calculated with VASP (r²SCAN+rVV10) and phonopy.

## The displacements

| Run | Atom | Displacement (Å) | Energy above the undisplaced cell (meV) | Restoring force over displacement (eV/Å²) | Electronic steps |
| --- | --- | --- | --- | --- | --- |
| 1 | S 1 | 0.0200 0.0000 −0.0000 | 2.44 | 12.767 | 12 |
| 2 | S 1 | 0.0054 0.0192 −0.0000 | 2.08 | 10.236 | 12 |
| 3 | S 1 | 0.0023 0.0051 0.0192 | 2.07 | 10.657 | 12 |
| 4 | S 2 | 0.0200 0.0000 −0.0000 | 2.25 | 11.096 | 13 |
| 5 | S 2 | 0.0054 0.0192 −0.0000 | 2.76 | 13.076 | 12 |
| 6 | S 2 | 0.0023 0.0051 0.0192 | 1.49 | 7.862 | 12 |
| 7 | S 3 | 0.0200 0.0000 −0.0000 | 1.25 | 6.713 | 12 |
| 8 | S 3 | 0.0054 0.0192 −0.0000 | 3.03 | 15.516 | 12 |
| 9 | S 3 | 0.0023 0.0051 0.0192 | 0.52 | 2.783 | 12 |
| 10 | S 4 | 0.0200 0.0000 −0.0000 | 3.01 | 14.450 | 12 |
| 11 | S 4 | 0.0054 0.0192 −0.0000 | 1.63 | 8.016 | 12 |
| 12 | S 4 | 0.0023 0.0051 0.0192 | 0.90 | 4.464 | 12 |
| 13 | S 5 | 0.0200 0.0000 −0.0000 | 1.76 | 9.171 | 12 |
| 14 | S 5 | 0.0054 0.0192 −0.0000 | 1.54 | 7.320 | 12 |
| 15 | S 5 | 0.0023 0.0051 0.0192 | 1.72 | 8.892 | 12 |
| 16 | S 6 | 0.0200 0.0000 −0.0000 | 1.37 | 6.903 | 12 |
| 17 | S 6 | 0.0054 0.0192 −0.0000 | 1.49 | 7.217 | 12 |
| 18 | S 6 | 0.0023 0.0051 0.0192 | 2.30 | 10.999 | 12 |
| 19 | S 7 | 0.0200 0.0000 −0.0000 | 1.17 | 5.611 | 12 |
| 20 | S 7 | 0.0054 0.0192 −0.0000 | 2.32 | 11.511 | 12 |
| 21 | S 7 | 0.0023 0.0051 0.0192 | 1.18 | 6.103 | 12 |
| 22 | S 8 | 0.0200 0.0000 −0.0000 | 1.98 | 8.665 | 12 |
| 23 | S 8 | 0.0054 0.0192 −0.0000 | 2.02 | 10.165 | 12 |
| 24 | S 8 | 0.0023 0.0051 0.0192 | 1.13 | 5.373 | 12 |
| 25 | S 9 | 0.0200 0.0000 −0.0000 | 3.15 | 16.506 | 12 |
| 26 | S 9 | 0.0054 0.0192 −0.0000 | 1.25 | 6.372 | 12 |
| 27 | S 9 | 0.0023 0.0051 0.0192 | 1.07 | 5.460 | 13 |
| 28 | S 10 | 0.0200 0.0000 −0.0000 | 2.11 | 11.110 | 12 |
| 29 | S 10 | 0.0054 0.0192 −0.0000 | 1.44 | 7.677 | 12 |
| 30 | S 10 | 0.0023 0.0051 0.0192 | 2.13 | 10.763 | 12 |
| 31 | S 11 | 0.0200 0.0000 −0.0000 | 1.59 | 9.133 | 12 |
| 32 | S 11 | 0.0054 0.0192 −0.0000 | 2.23 | 11.014 | 12 |
| 33 | S 11 | 0.0023 0.0051 0.0192 | 1.08 | 5.177 | 12 |
| 34 | S 12 | 0.0200 0.0000 −0.0000 | 3.60 | 16.735 | 12 |
| 35 | S 12 | 0.0054 0.0192 −0.0000 | 0.94 | 4.019 | 12 |
| 36 | S 12 | 0.0023 0.0051 0.0192 | 2.97 | 14.838 | 12 |
| 37 | S 13 | 0.0200 0.0000 −0.0000 | 1.33 | 7.225 | 12 |
| 38 | S 13 | 0.0054 0.0192 −0.0000 | 3.18 | 15.256 | 12 |
| 39 | S 13 | 0.0023 0.0051 0.0192 | 1.94 | 9.119 | 12 |
| 40 | S 14 | 0.0200 0.0000 −0.0000 | 1.77 | 7.422 | 12 |
| 41 | S 14 | 0.0054 0.0192 −0.0000 | 2.00 | 11.783 | 12 |
| 42 | S 14 | 0.0023 0.0051 0.0192 | 1.42 | 6.872 | 12 |
| 43 | S 15 | 0.0200 0.0000 −0.0000 | 1.63 | 8.543 | 12 |
| 44 | S 15 | 0.0054 0.0192 −0.0000 | 1.55 | 7.785 | 12 |
| 45 | S 15 | 0.0023 0.0051 0.0192 | 1.50 | 7.229 | 12 |
| 46 | S 16 | 0.0200 0.0000 −0.0000 | 1.48 | 7.906 | 12 |
| 47 | S 16 | 0.0054 0.0192 −0.0000 | 2.20 | 11.481 | 12 |
| 48 | S 16 | 0.0023 0.0051 0.0192 | 1.34 | 6.838 | 12 |
| 49 | S 17 | 0.0200 0.0000 −0.0000 | 1.71 | 8.134 | 12 |
| 50 | S 17 | 0.0054 0.0192 −0.0000 | 1.82 | 9.114 | 12 |
| 51 | S 17 | 0.0023 0.0051 0.0192 | 2.47 | 12.593 | 12 |
| 52 | S 18 | 0.0200 0.0000 −0.0000 | 0.43 | 4.755 | 12 |
| 53 | S 18 | 0.0054 0.0192 −0.0000 | 2.36 | 10.960 | 12 |
| 54 | S 18 | 0.0023 0.0051 0.0192 | 1.55 | 7.207 | 12 |
| 55 | S 19 | 0.0200 0.0000 −0.0000 | 2.63 | 11.790 | 12 |
| 56 | S 19 | 0.0054 0.0192 −0.0000 | 1.27 | 5.376 | 12 |
| 57 | S 19 | 0.0023 0.0051 0.0192 | 1.45 | 8.674 | 12 |
| 58 | S 20 | 0.0200 0.0000 −0.0000 | 2.32 | 12.650 | 12 |
| 59 | S 20 | 0.0054 0.0192 −0.0000 | 1.37 | 7.054 | 12 |
| 60 | S 20 | 0.0023 0.0051 0.0192 | 1.68 | 8.758 | 12 |
| 61 | S 21 | 0.0200 0.0000 −0.0000 | 2.30 | 11.954 | 12 |
| 62 | S 21 | 0.0054 0.0192 −0.0000 | 0.66 | 3.872 | 12 |
| 63 | S 21 | 0.0023 0.0051 0.0192 | 1.98 | 10.686 | 13 |
| 64 | S 22 | 0.0200 0.0000 −0.0000 | 2.13 | 10.669 | 12 |
| 65 | S 22 | 0.0054 0.0192 −0.0000 | 2.81 | 15.006 | 12 |
| 66 | S 22 | 0.0023 0.0051 0.0192 | 1.93 | 10.385 | 12 |
| 67 | S 23 | 0.0200 0.0000 −0.0000 | 1.01 | 5.323 | 12 |
| 68 | S 23 | 0.0054 0.0192 −0.0000 | 1.20 | 6.457 | 12 |
| 69 | S 23 | 0.0023 0.0051 0.0192 | 3.11 | 14.569 | 12 |
| 70 | S 24 | 0.0200 0.0000 −0.0000 | 1.48 | 8.118 | 12 |
| 71 | S 24 | 0.0054 0.0192 −0.0000 | 2.56 | 13.376 | 12 |
| 72 | S 24 | 0.0023 0.0051 0.0192 | 1.56 | 7.479 | 12 |
| 73 | Ca 25 | 0.0200 0.0000 −0.0000 | 0.79 | 3.780 | 12 |
| 74 | Ca 25 | 0.0054 0.0192 −0.0000 | 0.41 | 2.183 | 12 |
| 75 | Ca 25 | 0.0023 0.0051 0.0192 | 0.71 | 4.274 | 12 |
| 76 | Ca 26 | 0.0200 0.0000 −0.0000 | 0.81 | 3.872 | 12 |
| 77 | Ca 26 | 0.0054 0.0192 −0.0000 | 1.01 | 5.082 | 12 |
| 78 | Ca 26 | 0.0023 0.0051 0.0192 | 1.37 | 6.935 | 12 |
| 79 | Se 27 | 0.0200 0.0000 −0.0000 | 0.77 | 4.201 | 12 |
| 80 | Se 27 | 0.0054 0.0192 −0.0000 | 1.58 | 8.885 | 13 |
| 81 | Se 27 | 0.0023 0.0051 0.0192 | 1.61 | 7.710 | 12 |
| 82 | Se 28 | 0.0200 0.0000 −0.0000 | 0.89 | 2.851 | 12 |
| 83 | Se 28 | 0.0054 0.0192 −0.0000 | 2.35 | 10.618 | 12 |
| 84 | Se 28 | 0.0023 0.0051 0.0192 | 2.43 | 11.678 | 12 |
| 85 | Se 29 | 0.0200 0.0000 −0.0000 | 2.44 | 11.024 | 12 |
| 86 | Se 29 | 0.0054 0.0192 −0.0000 | 2.32 | 10.980 | 12 |
| 87 | Se 29 | 0.0023 0.0051 0.0192 | 0.92 | 4.728 | 12 |
| 88 | Se 30 | 0.0200 0.0000 −0.0000 | 1.61 | 8.155 | 12 |
| 89 | Se 30 | 0.0054 0.0192 −0.0000 | 2.09 | 9.450 | 12 |
| 90 | Se 30 | 0.0023 0.0051 0.0192 | 0.93 | 3.861 | 12 |
| 91 | Se 31 | 0.0200 0.0000 −0.0000 | 1.97 | 9.910 | 12 |
| 92 | Se 31 | 0.0054 0.0192 −0.0000 | 0.94 | 4.329 | 12 |
| 93 | Se 31 | 0.0023 0.0051 0.0192 | 1.71 | 9.118 | 12 |
| 94 | Se 32 | 0.0200 0.0000 −0.0000 | 2.08 | 11.002 | 12 |
| 95 | Se 32 | 0.0054 0.0192 −0.0000 | 1.03 | 7.012 | 12 |
| 96 | Se 32 | 0.0023 0.0051 0.0192 | 0.65 | 2.991 | 12 |
| 97 | Se 33 | 0.0200 0.0000 −0.0000 | 2.81 | 13.737 | 12 |
| 98 | Se 33 | 0.0054 0.0192 −0.0000 | 2.65 | 12.441 | 12 |
| 99 | Se 33 | 0.0023 0.0051 0.0192 | 1.08 | 5.621 | 12 |
| 100 | Se 34 | 0.0200 0.0000 −0.0000 | 1.33 | 7.008 | 12 |
| 101 | Se 34 | 0.0054 0.0192 −0.0000 | 2.65 | 12.735 | 12 |
| 102 | Se 34 | 0.0023 0.0051 0.0192 | 1.93 | 8.719 | 12 |
| 103 | Hf 35 | 0.0200 0.0000 −0.0000 | 2.93 | 13.615 | 12 |
| 104 | Hf 35 | 0.0054 0.0192 −0.0000 | 3.53 | 17.436 | 12 |
| 105 | Hf 35 | 0.0023 0.0051 0.0192 | 2.59 | 12.656 | 12 |
| 106 | Hf 36 | 0.0200 0.0000 −0.0000 | 3.33 | 16.133 | 12 |
| 107 | Hf 36 | 0.0054 0.0192 −0.0000 | 2.84 | 15.094 | 12 |
| 108 | Hf 36 | 0.0023 0.0051 0.0192 | 3.02 | 15.416 | 13 |
| 109 | Hf 37 | 0.0200 0.0000 −0.0000 | 2.86 | 14.017 | 12 |
| 110 | Hf 37 | 0.0054 0.0192 −0.0000 | 2.76 | 13.604 | 12 |
| 111 | Hf 37 | 0.0023 0.0051 0.0192 | 3.76 | 18.821 | 12 |
| 112 | S 1 | −0.0200 −0.0000 0.0000 | 2.80 | 13.450 | 12 |
| 113 | S 1 | −0.0054 −0.0192 0.0000 | 2.12 | 10.761 | 13 |
| 114 | S 1 | −0.0023 −0.0051 −0.0192 | 2.23 | 10.846 | 12 |
| 115 | S 2 | −0.0200 −0.0000 0.0000 | 2.08 | 10.583 | 12 |
| 116 | S 2 | −0.0054 −0.0192 0.0000 | 2.31 | 12.270 | 12 |
| 117 | S 2 | −0.0023 −0.0051 −0.0192 | 1.76 | 8.382 | 12 |
| 118 | S 3 | −0.0200 −0.0000 0.0000 | 1.50 | 7.058 | 12 |
| 119 | S 3 | −0.0054 −0.0192 0.0000 | 2.93 | 14.348 | 12 |
| 120 | S 3 | −0.0023 −0.0051 −0.0192 | 0.60 | 2.842 | 12 |
| 121 | S 4 | −0.0200 −0.0000 0.0000 | 3.00 | 15.629 | 12 |
| 122 | S 4 | −0.0054 −0.0192 0.0000 | 1.47 | 7.494 | 12 |
| 123 | S 4 | −0.0023 −0.0051 −0.0192 | 0.86 | 4.344 | 12 |
| 124 | S 5 | −0.0200 −0.0000 0.0000 | 1.87 | 8.955 | 12 |
| 125 | S 5 | −0.0054 −0.0192 0.0000 | 1.39 | 7.291 | 12 |
| 126 | S 5 | −0.0023 −0.0051 −0.0192 | 1.93 | 9.383 | 12 |
| 127 | S 6 | −0.0200 −0.0000 0.0000 | 1.39 | 6.919 | 12 |
| 128 | S 6 | −0.0054 −0.0192 0.0000 | 1.47 | 7.608 | 12 |
| 129 | S 6 | −0.0023 −0.0051 −0.0192 | 1.95 | 10.295 | 12 |
| 130 | S 7 | −0.0200 −0.0000 0.0000 | 1.10 | 5.748 | 12 |
| 131 | S 7 | −0.0054 −0.0192 0.0000 | 2.41 | 12.127 | 12 |
| 132 | S 7 | −0.0023 −0.0051 −0.0192 | 1.25 | 6.071 | 12 |
| 133 | S 8 | −0.0200 −0.0000 0.0000 | 1.53 | 8.900 | 12 |
| 134 | S 8 | −0.0054 −0.0192 0.0000 | 1.95 | 9.704 | 12 |
| 135 | S 8 | −0.0023 −0.0051 −0.0192 | 1.05 | 5.576 | 12 |
| 136 | S 9 | −0.0200 −0.0000 0.0000 | 3.19 | 15.228 | 13 |
| 137 | S 9 | −0.0054 −0.0192 0.0000 | 1.22 | 6.021 | 12 |
| 138 | S 9 | −0.0023 −0.0051 −0.0192 | 1.09 | 5.346 | 12 |
| 139 | S 10 | −0.0200 −0.0000 0.0000 | 2.46 | 11.742 | 12 |
| 140 | S 10 | −0.0054 −0.0192 0.0000 | 1.66 | 7.871 | 13 |
| 141 | S 10 | −0.0023 −0.0051 −0.0192 | 2.28 | 11.297 | 12 |
| 142 | S 11 | −0.0200 −0.0000 0.0000 | 1.97 | 8.668 | 12 |
| 143 | S 11 | −0.0054 −0.0192 0.0000 | 2.03 | 10.297 | 12 |
| 144 | S 11 | −0.0023 −0.0051 −0.0192 | 0.97 | 5.065 | 13 |
| 145 | S 12 | −0.0200 −0.0000 0.0000 | 2.92 | 15.903 | 12 |
| 146 | S 12 | −0.0054 −0.0192 0.0000 | 0.67 | 4.023 | 12 |
| 147 | S 12 | −0.0023 −0.0051 −0.0192 | 3.04 | 15.237 | 12 |
| 148 | S 13 | −0.0200 −0.0000 0.0000 | 1.58 | 7.319 | 12 |
| 149 | S 13 | −0.0054 −0.0192 0.0000 | 3.11 | 16.199 | 12 |
| 150 | S 13 | −0.0023 −0.0051 −0.0192 | 1.64 | 8.773 | 12 |
| 151 | S 14 | −0.0200 −0.0000 0.0000 | 1.22 | 7.561 | 12 |
| 152 | S 14 | −0.0054 −0.0192 0.0000 | 2.59 | 11.183 | 12 |
| 153 | S 14 | −0.0023 −0.0051 −0.0192 | 1.37 | 7.131 | 12 |
| 154 | S 15 | −0.0200 −0.0000 0.0000 | 1.83 | 8.750 | 12 |
| 155 | S 15 | −0.0054 −0.0192 0.0000 | 1.62 | 8.073 | 13 |
| 156 | S 15 | −0.0023 −0.0051 −0.0192 | 1.31 | 6.843 | 12 |
| 157 | S 16 | −0.0200 −0.0000 0.0000 | 1.67 | 7.857 | 12 |
| 158 | S 16 | −0.0054 −0.0192 0.0000 | 2.35 | 11.250 | 12 |
| 159 | S 16 | −0.0023 −0.0051 −0.0192 | 1.46 | 7.193 | 12 |
| 160 | S 17 | −0.0200 −0.0000 0.0000 | 1.55 | 8.136 | 12 |
| 161 | S 17 | −0.0054 −0.0192 0.0000 | 1.78 | 8.881 | 12 |
| 162 | S 17 | −0.0023 −0.0051 −0.0192 | 2.46 | 12.073 | 12 |
| 163 | S 18 | −0.0200 −0.0000 0.0000 | 1.48 | 4.800 | 12 |
| 164 | S 18 | −0.0054 −0.0192 0.0000 | 2.17 | 11.734 | 12 |
| 165 | S 18 | −0.0023 −0.0051 −0.0192 | 1.44 | 7.809 | 12 |
| 166 | S 19 | −0.0200 −0.0000 0.0000 | 2.22 | 12.459 | 12 |
| 167 | S 19 | −0.0054 −0.0192 0.0000 | 0.85 | 5.238 | 12 |
| 168 | S 19 | −0.0023 −0.0051 −0.0192 | 1.98 | 8.481 | 12 |
| 169 | S 20 | −0.0200 −0.0000 0.0000 | 2.63 | 12.100 | 12 |
| 170 | S 20 | −0.0054 −0.0192 0.0000 | 1.46 | 7.077 | 12 |
| 171 | S 20 | −0.0023 −0.0051 −0.0192 | 1.92 | 9.263 | 12 |
| 172 | S 21 | −0.0200 −0.0000 0.0000 | 2.30 | 11.104 | 12 |
| 173 | S 21 | −0.0054 −0.0192 0.0000 | 0.90 | 3.921 | 12 |
| 174 | S 21 | −0.0023 −0.0051 −0.0192 | 2.47 | 11.586 | 12 |
| 175 | S 22 | −0.0200 −0.0000 0.0000 | 2.05 | 10.280 | 13 |
| 176 | S 22 | −0.0054 −0.0192 0.0000 | 3.05 | 14.354 | 12 |
| 177 | S 22 | −0.0023 −0.0051 −0.0192 | 2.11 | 9.851 | 12 |
| 178 | S 23 | −0.0200 −0.0000 0.0000 | 1.12 | 5.338 | 13 |
| 179 | S 23 | −0.0054 −0.0192 0.0000 | 1.46 | 6.825 | 12 |
| 180 | S 23 | −0.0023 −0.0051 −0.0192 | 2.58 | 13.891 | 12 |
| 181 | S 24 | −0.0200 −0.0000 0.0000 | 1.65 | 7.546 | 12 |
| 182 | S 24 | −0.0054 −0.0192 0.0000 | 2.66 | 12.739 | 12 |
| 183 | S 24 | −0.0023 −0.0051 −0.0192 | 1.37 | 7.163 | 12 |
| 184 | Ca 25 | −0.0200 −0.0000 0.0000 | 0.70 | 3.726 | 12 |
| 185 | Ca 25 | −0.0054 −0.0192 0.0000 | 0.47 | 2.169 | 13 |
| 186 | Ca 25 | −0.0023 −0.0051 −0.0192 | 1.03 | 4.434 | 12 |
| 187 | Ca 26 | −0.0200 −0.0000 0.0000 | 0.75 | 3.918 | 12 |
| 188 | Ca 26 | −0.0054 −0.0192 0.0000 | 1.02 | 5.055 | 12 |
| 189 | Ca 26 | −0.0023 −0.0051 −0.0192 | 1.41 | 7.003 | 13 |
| 190 | Se 27 | −0.0200 −0.0000 0.0000 | 0.90 | 4.170 | 12 |
| 191 | Se 27 | −0.0054 −0.0192 0.0000 | 1.88 | 8.419 | 12 |
| 192 | Se 27 | −0.0023 −0.0051 −0.0192 | 1.60 | 8.363 | 12 |
| 193 | Se 28 | −0.0200 −0.0000 0.0000 | 0.26 | 2.877 | 12 |
| 194 | Se 28 | −0.0054 −0.0192 0.0000 | 1.80 | 10.120 | 12 |
| 195 | Se 28 | −0.0023 −0.0051 −0.0192 | 2.04 | 10.675 | 13 |
| 196 | Se 29 | −0.0200 −0.0000 0.0000 | 2.14 | 11.893 | 12 |
| 197 | Se 29 | −0.0054 −0.0192 0.0000 | 2.22 | 11.707 | 12 |
| 198 | Se 29 | −0.0023 −0.0051 −0.0192 | 0.97 | 4.717 | 12 |
| 199 | Se 30 | −0.0200 −0.0000 0.0000 | 1.60 | 7.876 | 12 |
| 200 | Se 30 | −0.0054 −0.0192 0.0000 | 1.77 | 9.857 | 12 |
| 201 | Se 30 | −0.0023 −0.0051 −0.0192 | 0.61 | 3.816 | 12 |
| 202 | Se 31 | −0.0200 −0.0000 0.0000 | 2.17 | 10.806 | 13 |
| 203 | Se 31 | −0.0054 −0.0192 0.0000 | 0.78 | 4.246 | 12 |
| 204 | Se 31 | −0.0023 −0.0051 −0.0192 | 1.81 | 8.476 | 12 |
| 205 | Se 32 | −0.0200 −0.0000 0.0000 | 2.14 | 10.093 | 12 |
| 206 | Se 32 | −0.0054 −0.0192 0.0000 | 1.86 | 7.435 | 12 |
| 207 | Se 32 | −0.0023 −0.0051 −0.0192 | 0.55 | 3.006 | 12 |
| 208 | Se 33 | −0.0200 −0.0000 0.0000 | 2.81 | 14.371 | 12 |
| 209 | Se 33 | −0.0054 −0.0192 0.0000 | 2.46 | 13.141 | 13 |
| 210 | Se 33 | −0.0023 −0.0051 −0.0192 | 1.22 | 5.875 | 12 |
| 211 | Se 34 | −0.0200 −0.0000 0.0000 | 1.51 | 7.204 | 12 |
| 212 | Se 34 | −0.0054 −0.0192 0.0000 | 2.57 | 13.363 | 12 |
| 213 | Se 34 | −0.0023 −0.0051 −0.0192 | 1.63 | 9.107 | 12 |
| 214 | Hf 35 | −0.0200 −0.0000 0.0000 | 2.57 | 13.906 | 12 |
| 215 | Hf 35 | −0.0054 −0.0192 0.0000 | 3.51 | 17.842 | 12 |
| 216 | Hf 35 | −0.0023 −0.0051 −0.0192 | 2.45 | 12.613 | 12 |
| 217 | Hf 36 | −0.0200 −0.0000 0.0000 | 3.06 | 15.805 | 12 |
| 218 | Hf 36 | −0.0054 −0.0192 0.0000 | 3.20 | 15.091 | 12 |
| 219 | Hf 36 | −0.0023 −0.0051 −0.0192 | 3.02 | 14.805 | 12 |
| 220 | Hf 37 | −0.0200 −0.0000 0.0000 | 2.77 | 14.149 | 12 |
| 221 | Hf 37 | −0.0054 −0.0192 0.0000 | 2.69 | 13.647 | 12 |
| 222 | Hf 37 | −0.0023 −0.0051 −0.0192 | 3.69 | 18.453 | 12 |

## The run that the report quotes

```
DAV:   6    -0.489641875263E+03    0.38115E-03   -0.96119E-03  4040   0.385E-01    0.289E+00
DAV:   7    -0.489641420886E+03    0.45438E-03   -0.20005E-03  3744   0.123E-01    0.105E+00
DAV:   8    -0.489641407842E+03    0.13044E-04   -0.49348E-04  4104   0.650E-02    0.302E-01
DAV:   9    -0.489641407372E+03    0.46994E-06   -0.36736E-05  3696   0.199E-02    0.259E-01
DAV:  10    -0.489641411825E+03   -0.44529E-05   -0.16812E-05  3696   0.985E-03    0.112E-01
DAV:  11    -0.489641415512E+03   -0.36863E-05   -0.17651E-06  2048   0.539E-03    0.314E-02
DAV:  12    -0.489641416308E+03   -0.79699E-06   -0.82054E-07  1856   0.586E-03
   1 F= -.48964142E+03 E0= -.48964142E+03  d E =-.657342E-18
```

```
  FREE ENERGIE OF THE ION-ELECTRON SYSTEM (eV)
  ---------------------------------------------------
  free  energy   TOTEN  =      -489.64141631 eV

  energy  without entropy=     -489.64141631  energy(sigma->0) =     -489.64141631
 POSITION                                       TOTAL-FORCE (eV/Angst)
 -----------------------------------------------------------------------------------
      5.07917      6.91430      2.66134         0.009707     -0.002176      0.001043
      6.00142      9.22130     12.33828        -0.003908     -0.008790      0.004035
      8.77667      8.33908      9.63955         0.003791     -0.002117      0.003977
      3.88870      3.91460      4.53767        -0.004520     -0.006025     -0.000812
     11.08703      9.78623      6.46870         0.023433     -0.019211      0.029529
      3.99484      8.93715      4.88246         0.007076     -0.016850      0.051922
      5.99695      6.52513      5.78737        -0.029738      0.028787      0.064511
      5.41000      7.17195      9.57972         0.004295     -0.026751      0.059552
      1.85126      4.26390      4.25137         0.004101     -0.002092      0.001571
      4.32122      4.44398     12.34213         0.007028      0.002601      0.001075
      9.21791      7.18629      3.96939         0.008052     -0.006667     -0.004385
      2.72394      4.23409     11.16005        -0.015443     -0.002982      0.003239
      8.96155     10.27265      8.99517         0.001128     -0.006078     -0.004748
      8.04128      2.92315     10.28002        -0.018281      0.018905     -0.003217
      6.51673      9.66606      7.27151         0.008300      0.006123      0.005541
      2.79980      6.34998      6.98191         0.030611      0.034739      0.007505
     11.16709     10.00455     13.76312        -0.004803      0.000694      0.000305
      7.51958      4.80708      9.79010         0.029584     -0.014179     -0.005396
      8.05755      5.01915      7.74312        -0.009643     -0.006673      0.016612
      4.05805      8.76259      9.67140        -0.030223      0.036247      0.130981
      4.71106      1.23062      2.84945         0.000806      0.005655      0.008732
      3.63379      5.79288      1.77924        -0.000784      0.006791      0.002225
      3.57267      3.60236      9.39259         0.005259     -0.000951     -0.009996
      6.37709      4.65162      6.60848         0.007626      0.005958     -0.012989
      8.69494      7.97090      6.57850         0.008471     -0.008168     -0.002899
      2.44196      3.55088      6.85064        -0.006955      0.011892     -0.010403
      8.49503      3.26593      1.18121         0.004181      0.008202     -0.003713
      4.70147      0.47105      0.78047        -0.015968     -0.008753     -0.001414
      6.73935      1.05553      3.65497        -0.006874     -0.003182      0.003652
      7.83879      5.46547      0.83510         0.000059     -0.009912     -0.005230
      9.39585      6.01382     13.55815         0.003010     -0.003725      0.004230
      7.07948      6.10688     13.79354         0.003851      0.018975     -0.008441
      7.61698     10.64366     12.27057        -0.002922     -0.007398      0.002938
      2.54237      7.43820      0.61535         0.005502     -0.004867     -0.007437
      3.38183      6.36144      4.43804        -0.002146      0.024866      0.026846
      6.54422      9.52832      9.91885         0.028926      0.038702      0.015234
      4.56112      8.08533      7.31162        -0.052589     -0.081588     -0.364175
 -----------------------------------------------------------------------------------
    total drift:                               -0.000411      0.000741     -0.000991
```

## Frequencies at the wave vectors that the supercell holds, in THz

Further known sources of error: the phonons' missing dipole–dipole term.
